# Local structure and the atoms' vibrations: NaLi6Cr8CuO28, polymorph S38

The nominal charges in NaLi6Cr8CuO28 are Na +1, Li +1, Cr +6, Cu +1 and O -2.

Local structure and the atoms' vibrations of polymorph S38: near contacts, from the learned potential's harmonic phonons
| Pair | Contacts in the primitive cell | Mean length (Å) | Static variance (Å²) | Thermal σ² at 20 K (Å²) | At 300 K | Range of lengths (Å) | Range of σ² at 300 K |
| --- | --- | --- | --- | --- | --- | --- | --- |
| Li–O | 31 | 2.082 | 0.0045 | 0.0112 | 0.0214 | 1.946 to 2.266 | 0.0119 to 0.0428 |
| Na–O | 6 | 2.442 | 0.0206 | 0.0091 | 0.0319 | 2.257 to 2.596 | 0.0100 to 0.0621 |
| Cr–O | 32 | 1.661 | 0.0046 | 0.0016 | 0.0017 | 1.600 to 1.802 | 0.0014 to 0.0024 |
| Cu–O | 6 | 2.104 | 0.0038 | 0.0056 | 0.0170 | 2.024 to 2.212 | 0.0105 to 0.0344 |

The atoms' vibrations in S38, where β is the reduced partition function ratio for a nominal isotope one unit heavier than the element's mean mass
| Element | Kinetic energy at 300 K (meV) | Mean force constant (N/m) | 1000 ln β per mass unit at 300 K | At 600 K |
| --- | --- | --- | --- | --- |
| Li | 45.61 | 39 | 33.30 | 8.61 |
| O | 55.46 | 260 | 37.95 | 10.96 |
| Na | 41.08 | 43 | 3.71 | 0.95 |
| Cr | 56.32 | 904 | 12.81 | 3.74 |
| Cu | 40.13 | 69 | 0.81 | 0.21 |

Limits and warnings
The motion is harmonic, so the peaks are symmetric. These values have no error bar of their own.
In S38 46% of the rms force at 600 K isn't harmonic, so its values at that temperature and above are rough.
For Cu in S38 40% of the rms force isn't harmonic at 100 K, so that element's motion is rough from there.
No separate long-range electric term is added to the phonons, so the splitting of longitudinal from transverse optical modes is missing at Γ and rough near it.

Wall time and hardware
The phonons, the pair distributions and the neutron spectra together, in the learned potential, for S38 (44 atoms in the cell): 107 s on one H100 and 20 CPU cores, both shared with up to five other calculations.
